# The study of a defect in HSE06 for F2-1: Sn4B6Pb5O18

Its self-consistent runs, the preliminary ones and those for corrections included. Energies and band edges depend on the cutoff and k-points, and different programs and functionals share no zero. A gap that is reported also takes in k-points off these meshes
| Program | Functional | Cutoff (eV) | Cell | Å³/atom | k-points | Energy (eV) | Band edges on its mesh (eV) | Pressure (GPa) | Largest force (eV/Å) |
| --- | --- | --- | --- | --- | --- | --- | --- | --- | --- |
| Our DFT code | r2scan+rvv10 | 500 | Pb5Sn4B6O18 | 15.913 | 13 | −94918.71501 | 6.1581 8.3196 | −0.144 | 0.1025 |
| Our DFT code | r2scan+rvv10 | 500 | Pb5Sn4B6O18 | 15.863 | 13 | −94918.71746 | 6.2178 8.3546 | 0.001 | 0.0031 |
| Our DFT code | r2scan+rvv10 | 500 | Pb5Sn4B6O18 | 15.863 | 50 | −94918.71754 | 6.2741 8.3238 | 0.001 | 0.0031 |
| Our DFT code | r2scan (the frozen core as stored) | 500 | Pb5Sn4B6O18 | 15.863 | 13 | −94948.90913 | 6.2319 8.4401 | 0.932 | 0.0702 |
| Our DFT code | r2scan (the frozen core as stored) | 500 | Pb5Sn4B6O18 | 15.863 | 50 | −94948.90921 | 6.2880 8.4100 | 0.932 | 0.0701 |
| Our DFT code | r2scan (the frozen core as stored) | 500 | Pb5Sn4B6O18 | 15.863 | 50 | −94948.90921 | 6.2880 8.4100 |  |  |
| Our DFT code | hse06 (the frozen core as stored) | 500 | Pb5Sn4B6O18 | 15.863 | 7 | −94823.30521 | 5.8897 8.6447 |  |  |
| Our DFT code | r2scan (the frozen core as stored) | 500 | Pb5Sn4B6O18 | 15.863 | 22 | −94948.90925 | 6.2504 8.4112 | 0.932 | 0.0701 |
| VASP | r2scan | 420 | Pb5Sn4B6O18 | 15.863 | 22 | −595.42595 |  | −0.336 | 0.0905 |
| VASP | r2scan+rvv10 | 420 | Pb5Sn4B6O18 | 15.863 | 22 | −588.07450 |  | −1.215 | 0.1086 |
| Our DFT code | r2scan | 500 | Pb5Sn4B6O18 | 15.863 | 13 | −94948.92326 | 6.2320 8.4380 | 0.952 | 0.0548 |
| Our DFT code | r2scan | 500 | Pb5Sn4B6O18 | 15.863 | 50 | −94948.92333 | 6.2881 8.4079 | 0.952 | 0.0549 |
| Our DFT code | r2scan | 500 | Pb5Sn4B6O18 | 15.863 | 13 | −94948.92326 | 6.2320 8.4380 |  |  |
| Our DFT code | r2scan | 500 | Pb5Sn4B6O18 | 15.863 | 16 | −94948.92337 | 6.2320 8.4070 |  |  |

Its other runs
| Program | Run | Functional | Cutoff or basis | Atoms | k-mesh | Charge | Energy (eV) | Levels round the gap (eV) |
| --- | --- | --- | --- | --- | --- | --- | --- | --- |
| VASP | supercell | pbesol | 420 eV | 99 | one point |  | −698.40969 | 1.959 2.276 4.453 4.534 |
| VASP | supercell | pbesol | 420 eV | 99 | one point | +1 | −707.56609 | 2.124 2.381 4.521 4.686 |
| VASP | supercell | pbesol | 420 eV | 99 | one point | +1 | −708.68151 | 2.050 2.309 4.573 4.662 |
| VASP | supercell | pbesol | 420 eV | 99 | one point | +1 | −708.82199 | 2.054 2.360 4.552 4.641 |
| VASP | supercell | pbesol | 420 eV | 99 | one point | -1 | −700.17209 | 2.344 4.054 4.500 4.583 |
| VASP | supercell | pbesol | 420 eV | 99 | one point | -1 | −700.17488 | 2.353 4.046 4.508 4.586 |
| VASP | supercell | pbesol | 420 eV | 99 | one point | -1 | −700.17291 | 2.349 4.047 4.508 4.585 |
| VASP | supercell | pbesol | 420 eV | 99 | one point | -1 | −700.17058 | 2.348 4.040 4.505 4.583 |
| VASP | supercell | pbesol | 420 eV | 99 | one point | -1 | −700.17176 | 2.350 4.054 4.500 4.579 |
| VASP | supercell | pbesol | 420 eV | 99 | one point |  | −704.42449 | 2.355 4.240 4.541 4.616; 2.090 2.370 4.428 4.597 |
| VASP | supercell | pbesol | 420 eV | 99 | one point |  | −704.43778 | 2.354 4.247 4.556 4.629; 2.101 2.369 4.432 4.615 |
| VASP | supercell | pbesol | 420 eV | 99 | one point |  | −704.41781 | 2.352 4.259 4.545 4.620; 2.082 2.367 4.440 4.600 |
| VASP | supercell | r2scan+rvv10 | 420 eV | 99 | one point |  | −1764.20836 | 3.123 3.385 5.813 5.909 |
| VASP | supercell | r2scan+rvv10 | 420 eV | 99 | one point | +1 | −1748.65600 | 3.193 3.433 5.880 5.981 |
| VASP | supercell | r2scan+rvv10 | 420 eV | 99 | one point | -1 | −1737.49621 | 3.444 5.268 5.835 5.913 |
| VASP | supercell | r2scan+rvv10 | 420 eV | 99 | one point |  | −1743.01263 | 3.440 5.312 5.878 5.951; 3.248 3.455 5.744 5.936 |
| VASP | supercell distorted for a carrier | pbesol | 420 eV | 99 | one point | +1 | −706.56539 | 2.133 2.448 4.355 4.411 |
| VASP | supercell distorted for a carrier | pbesol | 420 eV | 99 | one point | +1 | −708.24635 | 2.117 2.407 3.945 4.551 |
| VASP | supercell distorted for a carrier | pbesol | 420 eV | 99 | one point | +1 | −708.22479 | 2.122 2.415 3.710 4.543 |
| VASP | supercell distorted for a carrier | pbesol | 420 eV | 99 | one point | +1 | −708.69733 | 2.055 2.361 4.434 4.646 |
| VASP | supercell distorted for a carrier | pbesol | 420 eV | 99 | one point | +1 | −707.71891 | 2.118 2.438 3.410 4.409 |
| VASP | supercell distorted for a carrier | r2scan+rvv10 | 420 eV | 99 | one point | +1 | −1748.03713 | 3.274 3.502 4.979 5.858 |
| VASP | supercell distorted for a carrier | r2scan+rvv10 | 420 eV | 99 | one point | +1 | −1748.22098 | 3.224 3.463 5.357 5.889 |
| VASP | supercell | pbesol | 420 eV | 99 | one point | +1 | −708.83381 | 2.088 2.379 4.538 4.657 |
| VASP | supercell | pbesol | 420 eV | 99 | one point | +1 | −708.83460 | 2.066 2.369 4.547 4.649 |
| VASP | supercell | pbesol | 420 eV | 99 | one point |  | −698.38673 | 1.997 2.304 4.415 4.530 |
| VASP | supercell | hse06 | 420 eV | 99 | one point | +1 | −820.31971 | 2.908 3.123 6.176 6.281 |
| VASP | supercell | hse06 | 420 eV | 99 | one point |  | −808.49475 | 2.838 3.074 6.103 6.202 |
| VASP | supercell | hse06 | 420 eV | 99 | one point |  | −814.46120 | 3.126 5.336 6.156 6.228; 2.959 3.146 6.024 6.221 |
| VASP | supercell | hse06 | 420 eV | 99 | one point | -1 | −808.78163 | 3.133 5.285 6.104 6.182 |
| VASP | supercell | hse06 | 420 eV | 99 | one point |  | −814.47330 | 3.131 5.092 6.164 6.233; 2.958 3.146 5.995 6.206 |
